# Excerpts of the magnetic runs: CaSm5Po4P3 (part 1 of 2)

The nominal charges in CaSm5Po4P3 are Ca +2, Sm +3, Po -2 and P -3.

Starting structure, polymorph F2 (state F2-38), from a relaxation in r²SCAN+rVV10 that didn't meet its tolerances
atoms  volume (Å³ an atom)
52     30.895

Our DFT code, linear response in r²SCAN+U, polymorph F2, in a first state, with U in = Sm 4.0 eV, cell repeated 1×1×1
Crystal: 52 atoms, lattice volume = 1606.533 Å³
The response gave no U.

Our DFT code, linear response in r²SCAN+U, polymorph F2, in the lowest state of the search below, with U in = Sm 4.0 eV, cell repeated 1×1×1
Crystal: 52 atoms, lattice volume = 1606.533 Å³
The response gave no U.

U by element, polymorph F2. The U used comes from the state before the last search, as the mean over that element's sites, and the last column is how far it moves when recalculated in that search's lowest state
element  U used (eV)  from                           change (eV)
Sm       4.0          not calculated: a trial value  no usable value

Occupation-matrix control in r²SCAN+U, polymorph F2, Sm with 5 electrons: 37 of 37 starts converged (its two orbital bases give 37 distinct high-spin fillings), and the lowest 10 are listed.
  
start                                           above lowest (eV an ion)  gap (eV)  moments (μB)
↑ xz2 z(x2-y2) xyz x(x2-3y2) y(3x2-y2), ↓ none  0.0000                    0.00      Po |m| 0.00 to 0.11 Sm |m| 5.10 to 5.49
↑ z3 xz2 yz2 z(x2-y2) xyz, ↓ none               0.0023                    0.00      Po |m| 0.05 to 0.24 P |m| 0.06 to 0.12 Sm |m| 5.09 to 5.49
↑ y3 x(y2-z2) y(z2-x2) z(x2-y2) xyz, ↓ none     0.0040                    0.00      P |m| 0.08 to 0.15 Sm |m| 5.08 to 5.49
↑ x3 y3 x(y2-z2) y(z2-x2) z(x2-y2), ↓ none      0.0040                    0.00      Po |m| 0.05 to 0.25 P |m| 0.08 to 0.16 Sm |m| 5.08 to 5.50
↑ x3 z3 x(y2-z2) y(z2-x2) z(x2-y2), ↓ none      0.0048                    0.00      P |m| 0.08 to 0.15 Sm |m| 5.08 to 5.49
↑ y3 z3 x(y2-z2) y(z2-x2) z(x2-y2), ↓ none      0.0050                    0.00      Po |m| 0.05 to 0.25 P |m| 0.08 to 0.15 Sm |m| 5.08 to 5.51
↑ x3 y3 z3 x(y2-z2) z(x2-y2), ↓ none            0.0052                    0.00      Po |m| 0.05 to 0.25 P |m| 0.08 to 0.15 Sm |m| 5.08 to 5.50
↑ x3 y3 z3 y(z2-x2) z(x2-y2), ↓ none            0.0052                    0.00      P |m| 0.08 to 0.15 Sm |m| 5.08 to 5.49
↑ x3 z3 x(y2-z2) z(x2-y2) xyz, ↓ none           0.0054                    0.00      Po |m| 0.05 to 0.24 P |m| 0.08 to 0.16 Sm |m| 5.08 to 5.47
↑ z3 yz2 z(x2-y2) x(x2-3y2) y(3x2-y2), ↓ none   0.0054                    0.00      P |m| 0.08 to 0.14 Sm |m| 5.08 to 5.52

The routes to the ground state at that U, polymorph F2. Each is named for its start, which the run is free to leave. The fillings tried have the nominal charge's count of electrons, or one within an electron of it. Where none of them beat the state that the search began with, an element's lowest filling is that state's
route                          E (eV)         gap (eV)  moments (μB)
lowest of all                  -452092.36606  0.0       Po |m| 0.00 to 0.11 Sm |m| 5.10 to 5.49
each element's lowest filling  -452092.20366  0.0       P |m| 0.07 to 0.15 Sm |m| 5.08 to 5.50
Our code's search              not converged            none
U-ramping                      not converged            none

Unlike fillings after relaxation of the cell and atoms in r²SCAN+U+D4, polymorph F2. The spin orders are calculated on filling 2
state      atoms  volume (Å³ an atom)  space group  E (eV)         gap (eV)  moments (μB)
filling 1  52     32.262               P1           -452107.22841  0.0       Po |m| 0.00 to 0.17 P |m| 0.08 to 0.18 Sm |m| 5.09 to 5.91
filling 2  52     32.261               P1           -452107.25342  0.0       Po |m| 0.00 to 0.16 P |m| 0.08 to 0.18 Sm |m| 5.09 to 5.91

The primitive cell to which the supercells and wavevectors below refer, and its spins, polymorph F2
a =   8.5203  -0.0217  -0.1494  (Å; length 8.522)
b =   4.1904   7.4447  -0.0726  (Å; length 8.543)
c =   1.5696   3.7431  26.3820  (Å; length 26.692)
element  fractional position   moment (μB)
Sm       0.8095 0.1276 0.4126  +5.87
Sm       0.0200 0.7078 0.7105  +5.25
Sm       0.8932 0.9412 0.8461  +5.09
Sm       0.0892 0.5032 0.1015  +5.23
Sm       0.0149 0.7539 0.5761  +5.26
Sm       0.4084 0.1922 0.2725  +5.91
Sm       0.0444 0.1659 0.7042  +5.36
Sm       0.8729 0.4644 0.8529  +5.09
Sm       0.0669 0.9778 0.1090  +5.47
Sm       0.0210 0.2669 0.5732  +5.43
Sm       0.3797 0.7126 0.4110  +5.86
Sm       0.5433 0.1658 0.7048  +5.39
Sm       0.3766 0.4722 0.8506  +5.09
Sm       0.5902 0.0072 0.1015  +5.21
Sm       0.5098 0.2640 0.5735  +5.38
Sm       0.9440 0.7685 0.2671  +5.87
Sm       0.5218 0.7098 0.7112  +5.21
Sm       0.3887 0.9373 0.8480  +5.09
Sm       0.5746 0.4858 0.1081  +5.49
Sm       0.5145 0.7445 0.5779  +5.29

Collinear spin orders in r²SCAN+U, polymorph F2, with the occupation matrices held (which in tests changed such energies by up to about a third): the lowest 14 of 38, each against parallel spins in its own supercell (rows of the matrix on the primitive cell)
supercell    spins                 above parallel (meV a primitive cell)  gap (eV)
100/010/001  uududdududuuddddudud  -189.267                               0.00
100/010/001  uududdududuuudddudud  -185.914                               0.00
100/010/001  uuuuddududuuddddudud  -181.143                               0.00
100/010/001  uuddddududuuddddudud  -181.081                               0.00
100/010/001  dududdududuuddddudud  -179.149                               0.00
100/010/001  dduduudududduuuddudu  -164.441                               0.00
100/010/001  ududuuuddduududududu  -161.363                               0.00
100/010/001  duduuududddduduuuddu  -160.277                               0.00
100/010/001  uuududuuududddudddud  -157.656                               0.00
100/010/001  dddduuudduduuduudddu  -147.648                               0.00
100/010/001  uudduuddddduuuuuddud  -147.060                               0.00
100/010/001  uudduuuddududuuuuddd  -142.166                               0.00
100/010/001  dduuduuddudddudduudu  -135.755                               0.00
100/010/001  duduuuuddduuuduuuduu  -130.449                               0.00

The order that is called the lowest from here on, polymorph F2
uududdududuuddddudud in 100/010/001

Heisenberg fit, E = −Σ J s·s′ over pairs of unit spins within 7.75 Å, polymorph F2: 38 orders, rms energy 129.323 meV, rms miss of an order that is left out 21.420 meV
pair   distance (Å)  pairs a cell  J (meV)         error (meV)
Sm–Sm  3.47–3.55     4             -0.878          1.341
Sm–Sm  3.96–4.15     15            -1.243          0.728
Sm–Sm  4.20–4.40     23            0.040           0.396
Sm–Sm  4.40–4.59     22            0.411           0.602
Sm–Sm  4.62–4.81     6             -0.065          0.983
Sm–Sm  4.85–5.04     6             0.799           0.892
Sm–Sm  5.08–5.26     8             -0.745          0.879
Sm–Sm  5.34–5.53     10            -0.577          0.737
Sm–Sm  5.54–5.74     14            -2.273          0.568
Sm–Sm  5.97–6.09     7             -1.911          0.786
Sm–Sm  6.19–6.39     9             not determined
Sm–Sm  6.40–6.56     7             not determined
Sm–Sm  6.64–6.81     6             not determined
Sm–Sm  6.94–7.13     5             not determined
Sm–Sm  7.16–7.36     26            not determined
Sm–Sm  7.37–7.56     51            not determined
Sm–Sm  7.60–7.73     22            not determined

No Monte Carlo for polymorph F2, as the fit doesn't determine the couplings: the nearest pair's is undetermined, or its error is over half of the largest
range of the orders' energies, a spin, over k_B (K): 110

The lowest order after its own relaxation in r²SCAN+U+D4, polymorph F2
state         atoms  volume (Å³ an atom)  space group  E (eV)         gap (eV)  moments (μB)
lowest order  52     32.3                 P1           -452107.43599  0.0       Sm |m| 5.11 to 5.94

The calculations on polymorph F2 stopped here
The hybrid's relaxation didn't end.

Starting structure, polymorph S1, from a relaxation in r²SCAN+rVV10 that didn't meet its tolerances
atoms  volume (Å³ an atom)
26     30.521

Our DFT code, linear response in r²SCAN+U, polymorph S1, in a first state, with U in = Sm 4.0 eV, cell repeated 2×1×1
Crystal: 52 atoms, lattice volume = 1587.096 Å³
The response gave no U.

Mean energy of the shell's filled levels (eV), polymorph S1, and the U at which r²SCAN+U meets HSE06: U in + (HSE06 − at U in) / (at U in + 1 − at U in)
element  measured from                       HSE06   at U in  at U in + 1  U (eV)
Sm       the mean of the filled Po p levels  -1.711  -1.572   -2.197       4.22

Our DFT code, linear response in r²SCAN+U, polymorph S1, in the lowest state of the search below, with U in = Sm 4.22 eV, cell repeated 2×1×1
Crystal: 52 atoms, lattice volume = 1587.096 Å³
The response gave no U.

Mean energy of the shell's filled levels (eV), polymorph S1, and the U at which r²SCAN+U meets HSE06: U in + (HSE06 − at U in) / (at U in + 1 − at U in)
element  measured from                       HSE06   at U in  at U in + 1  U (eV)
Sm       the mean of the filled Po p levels  -1.685  -1.69    -2.254       4.21

U by element, polymorph S1. The U used comes from the state before the last search, as the mean over that element's sites, and the last column is how far it moves when recalculated in that search's lowest state
element  U used (eV)  from              change (eV)
Sm       4.22         matched to HSE06  -0.01

Occupation-matrix control in r²SCAN+U, polymorph S1, Sm with 5 electrons: 36 of 37 starts converged (its two orbital bases give 37 distinct high-spin fillings), and the lowest 10 are listed.
  
start                                          above lowest (eV an ion)  gap (eV)  moments (μB)
↑ x3 y3 z3 y(z2-x2) z(x2-y2), ↓ none           0.0000                    0.00      Sm |m| 5.08 to 5.67
↑ z3 yz2 z(x2-y2) x(x2-3y2) y(3x2-y2), ↓ none  0.0032                    0.00      P |m| 0.02 to 0.13 Sm |m| 5.09 to 5.63 Po |m| 0.03 to 0.12
↑ x3 y3 z3 x(y2-z2) y(z2-x2), ↓ none           0.0032                    0.00      P |m| 0.09 to 0.13 Sm |m| 5.07 to 5.63 Po |m| 0.06 to 0.13
↑ z3 xz2 z(x2-y2) xyz y(3x2-y2), ↓ none        0.0033                    0.00      P |m| 0.08 to 0.13 Sm |m| 5.08 to 5.64 Po |m| 0.06 to 0.13
↑ x3 y3 z3 z(x2-y2) xyz, ↓ none                0.0033                    0.00      P |m| 0.08 to 0.14 Sm |m| 5.07 to 5.64 Po |m| 0.04 to 0.13
↑ x3 y3 z3 x(y2-z2) xyz, ↓ none                0.0039                    0.00      P |m| 0.09 to 0.14 Sm |m| 5.07 to 5.64 Po |m| 0.07 to 0.13
↑ x3 z3 y(z2-x2) z(x2-y2) xyz, ↓ none          0.0040                    0.00      P |m| 0.08 to 0.13 Sm |m| 5.08 to 5.64 Po |m| 0.06 to 0.14
↑ z3 xz2 yz2 z(x2-y2) y(3x2-y2), ↓ none        0.0040                    0.00      P |m| 0.08 to 0.14 Sm |m| 5.08 to 5.62 Po |m| 0.05 to 0.13
↑ xz2 yz2 z(x2-y2) xyz y(3x2-y2), ↓ none       0.0044                    0.00      P |m| 0.08 to 0.14 Sm |m| 5.08 to 5.63 Po |m| 0.06 to 0.13
↑ xz2 yz2 z(x2-y2) xyz x(x2-3y2), ↓ none       0.0045                    0.00      P |m| 0.08 to 0.14 Sm |m| 5.08 to 5.63 Po |m| 0.06 to 0.13

The routes to the ground state at that U, polymorph S1. Each is named for its start, which the run is free to leave. The fillings tried have the nominal charge's count of electrons, or one within an electron of it. Where none of them beat the state that the search began with, an element's lowest filling is that state's
route                          E (eV)         gap (eV)  moments (μB)
lowest of all                  -226047.05562  0.0       Sm |m| 5.08 to 5.67
each element's lowest filling  -226046.99168  0.0       P -0.09,-0.10,-0.14,-0.09,-0.09,-0.14 Sm |m| 5.07 to 5.63 Po -0.08,-0.08,-0.13,-0.10,-0.09,-0.10,-0.10,-0.08
Our code's search              -226038.55491  0.0       Sm |m| 0.50 to 5.65
U-ramping                      not converged            none

Unlike fillings after relaxation of the cell and atoms in r²SCAN+U+D4, polymorph S1. The spin orders are calculated on filling 2
state      atoms  volume (Å³ an atom)  space group  E (eV)         gap (eV)  moments (μB)
filling 1  26     31.697               Pm           -226054.13265  0.0       P -0.11,-0.11,-0.16,-0.09,-0.10,-0.17 Sm |m| 5.08 to 5.73 Po -0.10,-0.07,-0.16,-0.13,-0.10,-0.16,-0.13,-0.12
filling 2  26     31.66                P1           -226054.15436  0.0       P -0.10,-0.10,-0.16,-0.10,-0.10,-0.16 Sm |m| 5.08 to 5.71 Po -0.10,-0.07,-0.15,-0.12,-0.10,-0.16,-0.14,-0.12
filling 3  26     31.447               Pm           -226046.84532  0.0       P -0.04,-0.10,-0.10,-0.05,-0.09,-0.10 Sm |m| 3.01 to 5.87

The primitive cell to which the supercells and wavevectors below refer, and its spins, polymorph S1
a =   4.2832   0.0020  -0.0005  (Å; length 4.283)
b =   0.0036   7.2620   0.0259  (Å; length 7.262)
c =   0.0010   3.6726  26.4776  (Å; length 26.731)
element  fractional position   moment (μB)
Sm       0.9972 0.0048 0.5098  +5.71
Sm       0.5025 0.3316 0.2154  +5.61
Sm       0.0016 0.2462 0.0485  +5.08
Sm       0.5019 0.5356 0.8089  +5.09
Sm       0.4992 0.2678 0.3476  +5.24
Sm       0.9966 0.4352 0.6454  +5.66
Sm       0.9995 0.8328 0.2150  +5.58
Sm       0.5017 0.7460 0.0484  +5.09
Sm       0.0012 0.0302 0.8101  +5.09
Sm       0.9960 0.7633 0.3464  +5.28


The order that is called the lowest from here on, polymorph S1
uuddddudud in 100/010/001
By total energy a primitive cell, a run in another supercell lies below it, because the two supercells' parallel starts differ by more than its lead over that run. That can come from their k-meshes, or from a parallel start trapped in a higher state, which would flatter its supercell's orders, so this order may not be the lowest.




The lowest order after its own relaxation in r²SCAN+U+D4, polymorph S1
state         atoms  volume (Å³ an atom)  space group  E (eV)         gap (eV)  moments (μB)
lowest order  26     31.721               P1           -226054.27927  0.0       Sm |m| 5.10 to 5.76

The calculations on polymorph S1 stopped here
The hybrid's relaxation didn't end.

Starting structure, polymorph F3 (state F3-28), from a relaxation in r²SCAN+rVV10 that didn't meet its tolerances
atoms  volume (Å³ an atom)
52     31.045

Our DFT code, linear response in r²SCAN+U, polymorph F3, in a first state, with U in = Sm 4.0 eV, cell repeated 1×1×1
Crystal: 52 atoms, lattice volume = 1614.316 Å³
The response gave no U.

Mean energy of the shell's filled levels (eV), polymorph F3, and the U at which r²SCAN+U meets HSE06: U in + (HSE06 − at U in) / (at U in + 1 − at U in)
element  measured from                       HSE06   at U in  at U in + 1  U (eV)
Sm       the mean of the filled Po p levels  -2.024  -1.612   -2.396       4.53

Our DFT code, linear response in r²SCAN+U, polymorph F3, in the lowest state of the search below, with U in = Sm 4.53 eV, cell repeated 1×1×1
Crystal: 52 atoms, lattice volume = 1614.316 Å³
The response gave no U.

Mean energy of the shell's filled levels (eV), polymorph F3, and the U at which r²SCAN+U meets HSE06: U in + (HSE06 − at U in) / (at U in + 1 − at U in)
element  measured from                       HSE06   at U in  at U in + 1  U (eV)
Sm       the mean of the filled Po p levels  -1.973  -2.016   -2.854       4.48

U by element, polymorph F3. The U used comes from the state before the last search, as the mean over that element's sites, and the last column is how far it moves when recalculated in that search's lowest state
element  U used (eV)  from              change (eV)
Sm       4.53         matched to HSE06  -0.05

Occupation-matrix control in r²SCAN+U, polymorph F3, Sm with 6 electrons on three of the cell's many Sm ions, over which the whole cell's energy is shared, while the others start as they last ended: 11 of 11 starts converged (its two orbital bases give 11 distinct high-spin fillings), and the lowest 10 are listed.
  
start                                              above lowest (eV an ion)  gap (eV)  moments (μB)
↑ x3 z3 x(y2-z2) y(z2-x2) z(x2-y2) xyz, ↓ none     0.0000                    0.00      P |m| 0.08 to 0.16 Po |m| 0.05 to 0.12 Sm |m| 5.06 to 5.85
↑ z3 xz2 yz2 z(x2-y2) xyz x(x2-3y2), ↓ none        0.0001                    0.00      P |m| 0.07 to 0.16 Po |m| 0.05 to 0.11 Sm |m| 5.06 to 5.85
↑ z3 yz2 z(x2-y2) xyz x(x2-3y2) y(3x2-y2), ↓ none  0.0119                    0.00      P |m| 0.07 to 0.16 Po |m| 0.05 to 0.11 Sm |m| 5.06 to 5.87
↑ x3 y3 z3 y(z2-x2) z(x2-y2) xyz, ↓ none           0.0123                    0.00      P |m| 0.07 to 0.16 Po |m| 0.05 to 0.11 Sm |m| 5.06 to 5.87
↑ x3 y3 z3 x(y2-z2) y(z2-x2) z(x2-y2), ↓ none      0.0124                    0.00      P |m| 0.07 to 0.15 Po |m| 0.05 to 0.12 Sm |m| 5.06 to 5.87
↑ y3 z3 x(y2-z2) y(z2-x2) z(x2-y2), ↓ none         0.0125                    0.00      P |m| 0.07 to 0.15 Po |m| 0.05 to 0.12 Sm |m| 5.06 to 5.87
↑ x3 y3 z3 x(y2-z2) y(z2-x2) xyz, ↓ none           0.0178                    0.00      P |m| 0.07 to 0.16 Po |m| 0.05 to 0.13 Sm |m| 5.06 to 5.88
↑ z3 xz2 z(x2-y2) xyz x(x2-3y2) y(3x2-y2), ↓ none  0.0240                    0.00      P |m| 0.07 to 0.15 Po |m| 0.05 to 0.12 Sm |m| 5.06 to 5.87
↑ z3 xz2 yz2 z(x2-y2) xyz y(3x2-y2), ↓ none        0.5634                    0.00      P |m| 0.07 to 0.17 Po |m| 0.04 to 0.12 Sm |m| 3.38 to 5.87
↑ x3 y3 x(y2-z2) y(z2-x2) z(x2-y2) xyz, ↓ none     0.5832                    0.00      P |m| 0.07 to 0.16 Po |m| 0.02 to 0.10 Sm |m| 3.60 to 5.85

Occupation-matrix control in r²SCAN+U, polymorph F3, Sm with 5 electrons on many of the cell's many Sm ions, over which the whole cell's energy is shared, while the others start as they last ended: 9 of 10 starts converged (its two orbital bases give 37 distinct high-spin fillings), and the lowest 9 are listed.
  
start                                           above lowest (eV an ion)  gap (eV)  moments (μB)
↑ x3 y3 z3 x(y2-z2) xyz, ↓ none                 0.0000                    0.00      P |m| 0.00 to 0.14 Po |m| 0.00 to 0.11 Sm |m| 5.06 to 5.86
↑ xz2 yz2 z(x2-y2) xyz x(x2-3y2), ↓ none        0.0096                    0.00      P |m| 0.06 to 0.17 Po |m| 0.05 to 0.11 Sm |m| 5.06 to 5.85
↑ xz2 yz2 z(x2-y2) xyz y(3x2-y2), ↓ none        0.0096                    0.00      P |m| 0.06 to 0.17 Po |m| 0.05 to 0.11 Sm |m| 5.06 to 5.85
↑ x3 z3 x(y2-z2) z(x2-y2) xyz, ↓ none           0.0097                    0.00      P |m| 0.07 to 0.18 Po |m| 0.05 to 0.13 Sm |m| 5.06 to 5.85
↑ y3 x(y2-z2) y(z2-x2) z(x2-y2) xyz, ↓ none     0.0098                    0.00      P |m| 0.07 to 0.17 Po |m| 0.05 to 0.11 Sm |m| 5.06 to 5.85
↑ x3 y3 x(y2-z2) z(x2-y2) xyz, ↓ none           0.0099                    0.00      P |m| 0.06 to 0.17 Po |m| 0.05 to 0.11 Sm |m| 5.06 to 5.85
↑ x3 x(y2-z2) y(z2-x2) z(x2-y2) xyz, ↓ none     0.0102                    0.00      P |m| 0.08 to 0.17 Po |m| 0.05 to 0.12 Sm |m| 5.06 to 5.85
↑ xz2 z(x2-y2) xyz x(x2-3y2) y(3x2-y2), ↓ none  0.0113                    0.00      P |m| 0.08 to 0.17 Po |m| 0.05 to 0.12 Sm |m| 5.06 to 5.85
↑ z3 yz2 z(x2-y2) x(x2-3y2) y(3x2-y2), ↓ none   0.2391                    0.00      P |m| 0.03 to 0.15 Sm |m| 1.03 to 5.84

The routes to the ground state at that U, polymorph F3. Each is named for its start, which the run is free to leave. The fillings tried have the nominal charge's count of electrons, or one within an electron of it. Where none of them beat the state that the search began with, an element's lowest filling is that state's
route                          E (eV)         gap (eV)  moments (μB)
lowest of all                  -452090.99976  0.0       P |m| 0.00 to 0.14 Po |m| 0.00 to 0.11 Sm |m| 5.06 to 5.86
each element's lowest filling  -452090.83549  0.0       P |m| 0.07 to 0.17 Po |m| 0.05 to 0.12 Sm |m| 5.06 to 5.85
Our code's search              -452087.81989  0.0       P |m| 0.01 to 0.15 Sm |m| 3.01 to 5.84
U-ramping                      not converged            none

Unlike fillings after relaxation of the cell and atoms in r²SCAN+U+D4, polymorph F3. The spin orders are calculated on filling 2
state      atoms  volume (Å³ an atom)  space group  E (eV)         gap (eV)  moments (μB)
filling 1  52     32.227               P1           -452105.97502  0.0       P |m| 0.10 to 0.45 Po |m| 0.06 to 0.18 Sm |m| 5.05 to 5.92
filling 2  52     32.227               P1           -452105.97504  0.0       P |m| 0.10 to 0.45 Po |m| 0.06 to 0.18 Sm |m| 5.05 to 5.92
filling 3  52     32.176               P1           -452100.96307  0.0       P |m| 0.06 to 0.44 Po |m| 0.05 to 0.17 Sm |m| 0.97 to 5.93

The primitive cell to which the supercells and wavevectors below refer, and its spins, polymorph F3
a =   7.3173   0.0053  -0.0537  (Å; length 7.317)
b =  -0.0187   8.6171  -0.0038  (Å; length 8.617)
c =  -3.6168  -4.3248  26.6063  (Å; length 27.197)
element  fractional position   moment (μB)
Sm       0.9701 0.7528 0.0075  +5.87
Sm       0.4087 0.2431 0.0027  +5.91
Sm       0.7633 0.5241 0.5497  +5.07
Sm       0.4644 0.1492 0.3065  +5.05
Sm       0.7245 0.9016 0.8161  +5.32
Sm       0.4904 0.8281 0.1606  +5.80
Sm       0.1671 0.0981 0.7131  +5.39
Sm       0.2706 0.7573 0.5545  +5.11
Sm       0.9906 0.9032 0.3096  +5.07
Sm       0.2332 0.1720 0.8434  +5.18
Sm       0.9373 0.2529 0.0115  +5.92
Sm       0.6723 0.3509 0.7142  +5.24
Sm       0.7361 0.0239 0.5543  +5.12
Sm       0.4642 0.6536 0.3067  +5.06
Sm       0.7448 0.4252 0.8455  +5.11
Sm       0.5542 0.3261 0.1536  +5.78
Sm       0.1738 0.6099 0.7133  +5.39
Sm       0.2783 0.2963 0.5558  +5.11
Sm       0.9723 0.4039 0.3105  +5.08
Sm       0.2374 0.6685 0.8455  +5.20

Collinear spin orders in r²SCAN+U, polymorph F3, with the occupation matrices held (which in tests changed such energies by up to about a third): the lowest 14 of 38, each against parallel spins in its own supercell (rows of the matrix on the primitive cell)
supercell    spins                 above parallel (meV a primitive cell)  gap (eV)
100/010/001  dduduuduuddddduududu  -237.069                               0.00
100/010/001  duuduuduuuuddduududd  -233.409                               0.00
100/010/001  uudduduuddudduuuuuud  -220.191                               0.00
100/010/001  duuduuduuudddduududu  -219.159                               0.00
100/010/001  duuuudduuuuduuudduuu  -215.930                               0.00
100/010/001  duuduuduuudddduududd  -211.554                               0.00
100/010/001  udddduduuudduuuddddu  -200.745                               0.00
100/010/001  uddudddududududduuud  -197.344                               0.00
100/010/001  duuduudduuududuuudud  -192.758                               0.00
100/010/001  uduudddddddduudduddu  -191.264                               0.00
100/010/001  uduuddduuduuuuddddud  -187.610                               0.00
100/010/001  duudduuuuudddduududu  -187.382                               0.00
100/010/001  udddduuududuudududuu  -183.333                               0.00
100/010/001  uuuduuuuudddududdddu  -180.571                               0.00

The order that is called the lowest from here on, polymorph F3
dduduuduuddddduududu in 100/010/001

Heisenberg fit, E = −Σ J s·s′ over pairs of unit spins within 7.0 Å, polymorph F3: 38 orders, rms energy 166.073 meV, rms miss of an order that is left out 29.355 meV
pair   distance (Å)  pairs a cell  J (meV)         error (meV)
Sm–Sm  3.46–3.52     4             -1.119          1.709
Sm–Sm  3.84–4.04     3             3.728           2.032
Sm–Sm  4.08–4.28     18            -1.353          0.645
Sm–Sm  4.28–4.45     25            -0.646          0.506
Sm–Sm  4.49–4.64     5             -4.928          1.367
Sm–Sm  4.77–4.97     11            -3.565          0.856
Sm–Sm  4.99–5.19     13            -1.708          0.705
Sm–Sm  5.28–5.47     5             -0.977          0.943
Sm–Sm  5.48–5.64     13            -0.756          0.568
Sm–Sm  5.69–5.79     3             not determined
Sm–Sm  5.90–6.07     6             not determined
Sm–Sm  6.19–6.38     4             not determined
Sm–Sm  6.40–6.60     14            not determined
Sm–Sm  6.63–6.83     9             not determined
Sm–Sm  6.88–7.00     10            not determined

Classical Monte Carlo on the fitted couplings, without anisotropy, polymorph F3. Those that aren't determined keep the damped fit's own values. The order parameter m is the root of the spins' share in their strongest wavevector, and the other columns are the largest cell's. χ is from the net moment's mean square with nothing subtracted, so in a cell with a net moment it grows with the cell
T (K)  m, 640 spins  m, 1440 spins  m, 3200 spins  C (k_B a spin)  χ (μB/T a spin)  net moment / saturation  wavevector
2.62   0.598         0.591          0.586          0.89            9.03             0.034                    0.5 0 0.5
3.47   0.573         0.564          0.554          0.89            6.03             0.032                    0.5 0 0.5
4.61   0.525         0.526          0.517          1.25            3.96             0.030                    0.5 0 0.5
5.7    0.495         0.495          0.457          1.18            2.58             0.027                    0.5 0 0.5
7.56   0.412         0.387          0.342          1.19            1.04             0.019                    0.5 0 0.5
10     0.340         0.269          0.206          1.05            0.142            0.008                    0 0.5 0.5
12.4   0.296         0.222          0.169          1.03            0.108            0.008                    0.1 0.5 0
16.5   0.289         0.204          0.146          0.88            0.0905           0.008                    0.1 0.5 0.5
20.4   0.286         0.200          0.139          0.56            0.0894           0.009                    0.1 0.5 0

Peaks in that Monte Carlo, polymorph F3
spins  peak of m's variance (K)  maximum of smoothed C (K)  its height (k_B a spin)
640    8.44                      8.71                       1.35
1440   7.14                      7.56                       1.42
3200   8.43                      9.35                       1.37
peak of m's variance for 8 sets of couplings drawn from the fit's errors, each cooled through half as many temperatures, 640 spins (K): 8.23, 3.76, 8.0, 9.86, 10.69, 11.95, 5.69, 8.62
their standard deviation (K): 2.65
m at the lowest temperature (2 K), from the smallest cell to the largest: 0.612, 0.610, 0.608
the largest cell's strongest wavevector at the 22 temperatures below the peak: 0.5 0 0.5 at 22
its highest m there: 0.608, too low to establish an order with one wavevector

The lowest order after its own relaxation in r²SCAN+U+D4, polymorph F3
state         atoms  volume (Å³ an atom)  space group  E (eV)         gap (eV)  moments (μB)
lowest order  52     32.281               P1           -452106.25665  0.0       P |m| 0.00 to 0.40 Sm |m| 5.08 to 5.94

The calculations on polymorph F3 stopped here
The hybrid's relaxation didn't end.

Starting structure, polymorph S31, from a relaxation in r²SCAN+rVV10 that didn't meet its tolerances
atoms  volume (Å³ an atom)
52     31.108

Our DFT code, linear response in r²SCAN+U, polymorph S31, in a first state, with U in = Sm 4.0 eV, cell repeated 1×1×1
Crystal: 52 atoms, lattice volume = 1617.605 Å³
The response gave no U.

Our DFT code, linear response in r²SCAN+U, polymorph S31, in the lowest state of the search below, with U in = Sm 4.0 eV, cell repeated 1×1×1
Crystal: 52 atoms, lattice volume = 1617.605 Å³
The response gave no U.

U by element, polymorph S31. The U used comes from the state before the last search, as the mean over that element's sites, and the last column is how far it moves when recalculated in that search's lowest state
element  U used (eV)  from                           change (eV)
Sm       4.0          not calculated: a trial value  no usable value

Occupation-matrix control in r²SCAN+U, polymorph S31, Sm with 5 electrons: 10 of 10 starts converged (its two orbital bases give 37 distinct high-spin fillings), and the lowest 10 are listed. Heights are counted from the state that the search began with, which lies below them all.
  
start                                           above lowest (eV an ion)  gap (eV)  moments (μB)
↑ x3 y3 z3 z(x2-y2) xyz, ↓ none                 0.0010                    0.00      P |m| 0.05 to 0.10 Sm |m| 5.10 to 5.46 Po |m| 0.02 to 0.13
↑ z3 x(y2-z2) y(z2-x2) z(x2-y2) xyz, ↓ none     0.0033                    0.00      P |m| 0.08 to 0.15 Sm |m| 5.09 to 5.44 Po |m| 0.06 to 0.13
↑ y3 x(y2-z2) y(z2-x2) z(x2-y2) xyz, ↓ none     0.0034                    0.00      P |m| 0.08 to 0.16 Sm |m| 5.08 to 5.44 Po |m| 0.06 to 0.16
↑ z3 yz2 z(x2-y2) x(x2-3y2) y(3x2-y2), ↓ none   0.0034                    0.00      P |m| 0.08 to 0.16 Sm |m| 5.09 to 5.49 Po |m| 0.05 to 0.14
↑ x3 z3 x(y2-z2) z(x2-y2) xyz, ↓ none           0.0036                    0.00      P |m| 0.08 to 0.16 Sm |m| 5.09 to 5.45 Po |m| 0.05 to 0.15
↑ xz2 z(x2-y2) xyz x(x2-3y2) y(3x2-y2), ↓ none  0.0037                    0.00      P |m| 0.08 to 0.16 Sm |m| 5.09 to 5.45 Po |m| 0.05 to 0.12
↑ xz2 yz2 z(x2-y2) xyz x(x2-3y2), ↓ none        0.0038                    0.00      P |m| 0.08 to 0.15 Sm |m| 5.09 to 5.45 Po |m| 0.05 to 0.13
↑ xz2 yz2 z(x2-y2) xyz y(3x2-y2), ↓ none        0.0040                    0.00      P |m| 0.08 to 0.15 Sm |m| 5.09 to 5.44 Po |m| 0.06 to 0.15
↑ x3 y3 x(y2-z2) y(z2-x2) xyz, ↓ none           0.0050                    0.00      P |m| 0.08 to 0.15 Sm |m| 5.09 to 5.44 Po |m| 0.07 to 0.11
↑ x3 x(y2-z2) y(z2-x2) z(x2-y2) xyz, ↓ none     0.0763                    0.00      P |m| 0.09 to 0.15 Sm |m| 3.02 to 5.46 Po |m| 0.05 to 0.13

The routes to the ground state at that U, polymorph S31. Each is named for its start, which the run is free to leave. The fillings tried have the nominal charge's count of electrons, or one within an electron of it. Where none of them beat the state that the search began with, an element's lowest filling is that state's
route                          E (eV)         gap (eV)  moments (μB)
lowest of all                  -452092.32674  0.0       P |m| 0.02 to 0.14 Sm |m| 5.11 to 5.44 Po |m| 0.00 to 0.12
each element's lowest filling  -452092.24844  0.0       P |m| 0.08 to 0.15 Sm |m| 5.08 to 5.43 Po |m| 0.05 to 0.12
Our code's search              not converged            none
U-ramping                      not converged            none

Unlike fillings after relaxation of the cell and atoms in r²SCAN+U+D4, polymorph S31. The spin orders are calculated on filling 2
state                      atoms  volume (Å³ an atom)  space group  E (eV)         gap (eV)  moments (μB)
filling 1                  52     32.378               P1           -452105.52448  0.0       P |m| 0.03 to 0.17 Sm |m| 3.01 to 5.87 Po |m| 0.02 to 0.20
filling 2 (stopped short)  52     32.194               P1           -452106.80049  0.0       P |m| 0.07 to 0.16 Sm |m| 5.09 to 5.87 Po |m| 0.02 to 0.17

The primitive cell to which the supercells and wavevectors below refer, and its spins, polymorph S31
a =   4.1643  -7.3260  -0.0437  (Å; length 8.427)
b =  -8.3950  -0.0632   0.0422  (Å; length 8.395)
c =   0.3235   4.8390 -27.0911  (Å; length 27.522)
element  fractional position   moment (μB)
Sm       0.6734 0.9104 0.4996  +5.83
Sm       0.1595 0.1324 0.2119  +5.63
Sm       0.3895 0.7362 0.0489  +5.10
Sm       0.9085 0.4804 0.8152  +5.12
Sm       0.2425 0.1799 0.3403  +5.36
Sm       0.6355 0.5891 0.6522  +5.86
Sm       0.6599 0.1328 0.2127  +5.57
Sm       0.8895 0.7366 0.0493  +5.11
Sm       0.4074 0.4804 0.8147  +5.11
Sm       0.2428 0.6804 0.3419  +5.31
Sm       0.1790 0.4063 0.4986  +5.81
Sm       0.6602 0.6328 0.2121  +5.55
Sm       0.8895 0.2362 0.0491  +5.09
Sm       0.4083 0.9816 0.8156  +5.11
Sm       0.7431 0.6799 0.3403  +5.33
Sm       0.1400 0.0838 0.6504  +5.88
Sm       0.1595 0.6324 0.2124  +5.62
Sm       0.3896 0.2363 0.0490  +5.09
Sm       0.9062 0.9796 0.8142  +5.11
Sm       0.7428 0.1801 0.3421  +5.30

Collinear spin orders in r²SCAN+U, polymorph S31, with the occupation matrices held (which in tests changed such energies by up to about a third): the lowest 14 of 36, each against parallel spins in its own supercell (rows of the matrix on the primitive cell)
supercell    spins                 above parallel (meV a primitive cell)  gap (eV)
100/010/001  dduduududddduduuduuu  -210.720                               0.00
100/010/001  dduduudududduduuduuu  -207.300                               0.00
100/010/001  dduduudududduduududu  -195.632                               0.00
100/010/001  dduduudududduuuddudu  -184.437                               0.00
100/010/001  ududuududuududuuduuu  -184.188                               0.00
100/010/001  uduuudduddududuududu  -163.849                               0.00
100/010/001  duddudduddduduuuduud  -157.703                               0.00
100/010/001  duddudduddduduudduud  -153.720                               0.00
100/010/001  uddduudduuuddduuduuu  -148.483                               0.00
100/010/001  duduududuududuuuuuuu  -148.421                               0.00
100/010/001  duuuduuuuduuudduudud  -146.274                               0.00
100/010/001  uduudduuududuuddduuu  -135.823                               0.00
100/010/001  duuuuuddddduuuuddddu  -131.622                               0.00
100/010/001  duuuuuuuuduuuddddddd  -129.542                               0.00

The order that is called the lowest from here on, polymorph S31
dduduududddduduuduuu in 100/010/001

Heisenberg fit, E = −Σ J s·s′ over pairs of unit spins within 7.0 Å, polymorph S31: 36 orders, rms energy 129.151 meV, rms miss of an order that is left out 26.818 meV
pair   distance (Å)  pairs a cell  J (meV)         error (meV)
Sm–Sm  3.48–3.51     4             -0.840          1.142
Sm–Sm  4.19–4.23     32            -0.263          0.180
Sm–Sm  4.25–4.27     20            0.246           0.304
Sm–Sm  4.90–4.94     7             -0.533          0.831
Sm–Sm  4.98–5.03     7             -0.155          0.872
Sm–Sm  5.04–5.08     13            -1.961          0.512
Sm–Sm  5.09–5.09     1             0.385           2.491
Sm–Sm  5.43–5.48     10            -1.789          0.555
Sm–Sm  5.48–5.52     14            -0.714          0.511
Sm–Sm  6.43–6.46     2             not determined
Sm–Sm  6.50–6.54     4             not determined
Sm–Sm  6.56–6.61     17            -1.995          0.315
Sm–Sm  6.61–6.61     1             not determined
Sm–Sm  6.78–6.82     12            -0.261          0.417

No Monte Carlo for polymorph S31, as the fit doesn't determine the couplings: the nearest pair's is undetermined, or its error is over half of the largest
range of the orders' energies, a spin, over k_B (K): 122

The lowest order after its own relaxation in r²SCAN+U+D4, polymorph S31
state         atoms  volume (Å³ an atom)  space group  E (eV)         gap (eV)  moments (μB)
lowest order  52     32.653               P1           -452108.83505  0.0       Sm |m| 5.11 to 5.93 Po |m| 0.00 to 0.21

The calculations on polymorph S31 stopped here
The hybrid's relaxation didn't end.

Starting structure, polymorph S35, as r²SCAN+rVV10 relaxed it
atoms  volume (Å³ an atom)
26     31.097

Our DFT code, linear response in r²SCAN+U, polymorph S35, in a first state, with U in = Sm 4.0 eV, cell repeated 2×1×1
Crystal: 52 atoms, lattice volume = 1617.037 Å³
The response gave no U.

Our DFT code, linear response in r²SCAN+U, polymorph S35, in the lowest state of the search below, with U in = Sm 4.0 eV, cell repeated 2×1×1
Crystal: 52 atoms, lattice volume = 1617.037 Å³
The response gave no U.

Mean energy of the shell's filled levels (eV), polymorph S35, and the U at which r²SCAN+U meets HSE06: U in + (HSE06 − at U in) / (at U in + 1 − at U in)
element  measured from                       HSE06   at U in  at U in + 1  U (eV)
Sm       the mean of the filled Po p levels  -2.228  -1.998   -2.83        4.28

U by element, polymorph S35. The U used comes from the state before the last search, as the mean over that element's sites, and the last column is how far it moves when recalculated in that search's lowest state
element  U used (eV)  from                           change (eV)
Sm       4.0          not calculated: a trial value  0.28

Occupation-matrix control in r²SCAN+U, polymorph S35, Sm with 5 electrons: 37 of 37 starts converged (its two orbital bases give 37 distinct high-spin fillings), and the lowest 10 are listed.
  
start                                          above lowest (eV an ion)  gap (eV)  moments (μB)
↑ z3 z(x2-y2) xyz x(x2-3y2) y(3x2-y2), ↓ none  0.0000                    0.00      Sm |m| 5.10 to 5.46
↑ x3 y3 z3 x(y2-z2) y(z2-x2), ↓ none           0.0015                    0.00      P |m| 0.03 to 0.14 Sm |m| 5.11 to 5.44 Po |m| 0.00 to 0.12
↑ x3 x(y2-z2) y(z2-x2) z(x2-y2) xyz, ↓ none    0.0046                    0.00      P |m| 0.07 to 0.13 Sm |m| 5.09 to 5.43 Po |m| 0.00 to 0.11
↑ x3 y3 x(y2-z2) z(x2-y2) xyz, ↓ none          0.0048                    0.00      P |m| 0.07 to 0.13 Sm |m| 5.09 to 5.44
↑ xz2 yz2 z(x2-y2) xyz x(x2-3y2), ↓ none       0.0049                    0.00      P |m| 0.07 to 0.13 Sm |m| 5.09 to 5.44
↑ xz2 yz2 z(x2-y2) xyz y(3x2-y2), ↓ none       0.0049                    0.00      P |m| 0.07 to 0.13 Sm |m| 5.09 to 5.44
↑ x3 y3 y(z2-x2) z(x2-y2) xyz, ↓ none          0.0050                    0.00      P |m| 0.07 to 0.13 Sm |m| 5.09 to 5.44 Po |m| 0.01 to 0.10
↑ x3 y3 z3 x(y2-z2) z(x2-y2), ↓ none           0.0050                    0.00      P |m| 0.07 to 0.13 Sm |m| 5.09 to 5.43 Po |m| 0.00 to 0.11
↑ y3 x(y2-z2) y(z2-x2) z(x2-y2) xyz, ↓ none    0.0051                    0.00      P |m| 0.08 to 0.14 Sm |m| 5.09 to 5.43 Po |m| 0.02 to 0.12
↑ y3 z3 x(y2-z2) y(z2-x2) z(x2-y2), ↓ none     0.0051                    0.00      P |m| 0.07 to 0.13 Sm |m| 5.09 to 5.44 Po |m| 0.00 to 0.11

The routes to the ground state at that U, polymorph S35. Each is named for its start, which the run is free to leave. The fillings tried have the nominal charge's count of electrons, or one within an electron of it. Where none of them beat the state that the search began with, an element's lowest filling is that state's
route                          E (eV)         gap (eV)  moments (μB)
lowest of all                  -226046.31071  0.0       Sm |m| 5.10 to 5.46
each element's lowest filling  -226046.25793  0.0       P -0.08,-0.09,-0.13,-0.07,-0.09,-0.14 Sm |m| 5.10 to 5.45 Po -0.08,-0.01,+0.00,-0.08,-0.07,-0.07,-0.12,-0.08
Our code's search              -226041.0923   0.0       Sm |m| 1.00 to 5.57
U-ramping                      not converged            none

Unlike fillings after relaxation of the cell and atoms in r²SCAN+U+D4, polymorph S35. The spin orders are calculated on filling 1
state      atoms  volume (Å³ an atom)  space group  E (eV)         gap (eV)  moments (μB)
filling 1  26     31.998               Pm           -226054.38833  0.0       P -0.09,-0.10,-0.15,-0.10,-0.10,-0.16 Sm |m| 5.09 to 5.73 Po -0.10,-0.09,-0.07,-0.12,-0.09,-0.11,-0.09,-0.09
filling 2  26     31.997               P1           -226054.37906  0.0       P -0.09,-0.11,-0.15,-0.10,-0.09,-0.15 Sm |m| 5.09 to 5.71 Po -0.09,-0.09,-0.08,-0.11,-0.10,-0.11,-0.08,-0.09

The primitive cell to which the supercells and wavevectors below refer, and its spins, polymorph S35
a =   4.2440   0.0076   0.1684  (Å; length 4.247)
b =   0.0029   7.2565  -0.4729  (Å; length 7.272)
c =  -1.1242   1.9934  26.8392  (Å; length 26.937)
element  fractional position   moment (μB)
Sm       0.0758 0.7924 0.7234  +5.73
Sm       0.5751 0.6150 0.0115  +5.55
Sm       0.0764 0.7796 0.1764  +5.09
Sm       0.5775 0.6068 0.4131  +5.09
Sm       0.5776 0.6145 0.8814  +5.30
Sm       0.0789 0.7859 0.5723  +5.69
Sm       0.0762 0.1145 0.0123  +5.58
Sm       0.5766 0.2794 0.1764  +5.10
Sm       0.0779 0.1096 0.4109  +5.09
Sm       0.0775 0.1189 0.8833  +5.35

Collinear spin orders in r²SCAN+U, polymorph S35, with the occupation matrices held (which in tests changed such energies by up to about a third): the lowest 14 of 56, each against parallel spins in its own supercell (rows of the matrix on the primitive cell)
supercell    spins                 above parallel (meV a primitive cell)  gap (eV)
101/011/002  dduuudduuuududuududd  -118.189                               0.00
101/011/002  ddududduuuududuududd  -116.454                               0.00
101/011/002  dduuudduuuuduuuududd  -116.410                               0.00
101/011/002  dduuudduuuududuududu  -114.756                               0.00
100/010/001  uududdudud            -111.822                               0.00
100/010/001  uuddddudud            -110.216                               0.00
100/010/001  udddudduud            -100.670                               0.00
100/010/001  udududddud            -96.741                                0.00
100/010/001  uudddduddd            -88.725                                0.00
101/010/002  ududduuudududuudduud  -87.255                                0.00
101/010/002  dduuudududuudududuuu  -83.360                                0.00
100/010/001  uduudddudu            -81.483                                0.00
100/010/001  uduuuududd            -81.380                                0.00
101/011/002  dududduduuududuududd  -81.276                                0.00

The order that is called the lowest from here on, polymorph S35
dduuudduuuududuududd in 101/011/002

Heisenberg fit, E = −Σ J s·s′ over pairs of unit spins within 7.0 Å, polymorph S35: 56 orders, rms energy 72.995 meV, rms miss of an order that is left out 12.643 meV
pair   distance (Å)  pairs a cell  J (meV)         error (meV)
Sm–Sm  3.47–3.47     1             1.218           1.641
Sm–Sm  3.51–3.51     1             -1.745          1.906
Sm–Sm  4.07–4.07     1             -10.809         1.795
Sm–Sm  4.18–4.20     4             -0.524          0.498
Sm–Sm  4.21–4.22     8             0.268           0.269
Sm–Sm  4.23–4.25     14            -0.751          0.217
Sm–Sm  4.92–4.94     4             -0.072          0.717
Sm–Sm  4.97–4.97     2             -1.538          0.843
Sm–Sm  5.03–5.03     1             -1.401          1.819
Sm–Sm  5.05–5.06     3             -1.132          0.856
Sm–Sm  5.07–5.08     2             -1.125          0.896
Sm–Sm  5.44–5.46     4             -0.905          0.425
Sm–Sm  5.47–5.48     3             -1.110          1.130
Sm–Sm  5.49–5.51     3             -2.575          1.231
Sm–Sm  5.52–5.52     2             -0.776          1.315
Sm–Sm  5.87–5.87     1             not determined
Sm–Sm  5.90–5.90     1             not determined
Sm–Sm  6.49–6.51     4             -1.788          0.535
Sm–Sm  6.51–6.51     1             not determined
Sm–Sm  6.58–6.60     6             -1.611          0.515
Sm–Sm  6.60–6.60     1             not determined
Sm–Sm  6.77–6.78     3             not determined
Sm–Sm  6.83–6.83     3             not determined
